# A search for the easiest sulfiding for F2-1: Si3Sn2Se9O

Its self-consistent runs, the preliminary ones and those for corrections included. Energies and band edges depend on the cutoff and k-points, and different programs and functionals share no zero
| Program | Functional | Cutoff (eV) | Cell | Å³/atom | k-points | Energy (eV) | Pressure (GPa) | Largest force (eV/Å) |
| --- | --- | --- | --- | --- | --- | --- | --- | --- |
| VASP | r2scan+rvv10 (spin) | 500 | Si3O6 | 12.652 | 13 | −88.07432 |  | 0.0494 |
| VASP | r2scan+rvv10 | 600 | Si3O6 | 12.206 | 7 | −88.09408 | −0.076 | 0.0245 |
| VASP | r2scan+rvv10 | 600 | Si3O6 | 12.206 | 27 | −88.09413 | −0.072 | 0.0242 |
| VASP | r2scan+rvv10 (spin) | 500 | Si4Se8 | 28.550 | 8 | −154.07810 |  | 0.0555 |
| VASP | r2scan+rvv10 | 600 | Si4Se8 | 26.765 | 6 | −154.13678 | 0.025 | 0.0063 |
| VASP | r2scan+rvv10 | 600 | Si4Se8 | 26.778 | 6 | −154.13682 | −0.002 | 0.0024 |
| VASP | r2scan+rvv10 | 600 | Si4Se8 | 26.778 | 24 | −154.15517 | 0.005 | 0.0137 |
| VASP | r2scan+rvv10 (spin) | 500 | Sn1Se2 | 27.707 | 12 | −53.91321 |  | 0.0283 |
| VASP | r2scan+rvv10 | 600 | Sn1Se2 | 26.732 | 9 | −53.85900 | −0.029 | 0.0007 |
| VASP | r2scan+rvv10 | 600 | Sn1Se2 | 26.574 | 12 | −53.92648 | −0.044 | 0.0051 |
| VASP | r2scan+rvv10 | 600 | Sn1Se2 | 26.574 | 38 | −53.95808 | −0.120 | 0.0317 |
| VASP | r2scan+rvv10 (spin) | 500 | Si2Se4 | 31.674 | 8 | −76.92326 |  | 0.0597 |
| VASP | r2scan+rvv10 | 600 | Si2Se4 | 28.003 | 8 | −76.99636 | 0.027 | 0.0018 |
| VASP | r2scan+rvv10 | 600 | Si2Se4 | 28.027 | 8 | −76.99661 | 0.007 | 0.0023 |
| VASP | r2scan+rvv10 | 600 | Si2Se4 | 28.027 | 27 | −76.99295 | 0.039 | 0.0080 |
| VASP | r2scan+rvv10 | 600 | S1H2 | 650.000 | 1 | −14.82476 | −0.001 | 0.0001 |
| VASP | r2scan+rvv10 | 600 | O1H2 | 650.000 | 1 | −15.06425 | −0.002 | 0.0013 |
| VASP | r2scan+rvv10 | 600 | O1H2 | 650.000 | 1 | −15.06426 | −0.002 | 0.0012 |
| VASP | r2scan+rvv10 (spin) | 500 | Si4S8 | 24.853 | 9 | −106.35600 |  | 0.0833 |
| VASP | r2scan+rvv10 | 600 | Si4S8 | 22.899 | 6 | −106.43515 | 0.018 | 0.0068 |
| VASP | r2scan+rvv10 | 600 | Si4S8 | 22.820 | 7 | −106.44437 | 0.020 | 0.0029 |
| VASP | r2scan+rvv10 | 600 | Si4S8 | 22.820 | 28 | −106.44899 | 0.082 | 0.0064 |
